# A shear to the peak of the stress for S3: Cs3ReS3F

Its self-consistent runs, the preliminary ones and those for corrections included. Energies and band edges depend on the cutoff and k-points, and different programs and functionals share no zero. A gap that is reported also takes in k-points off these meshes
| Program | Functional | Cutoff (eV) | Cell | Å³/atom | k-points | Energy (eV) | Band edges on its mesh (eV) | Pressure (GPa) | Largest force (eV/Å) |
| --- | --- | --- | --- | --- | --- | --- | --- | --- | --- |
| Our DFT code | r2scan+rvv10 | 500 | Cs6Re2S6F2 | 30.034 | 10 | −62926.53076 | 5.8251 7.2000 | 0.000 | 0.0059 |
| Our DFT code | r2scan+rvv10 | 500 | Cs6Re2S6F2 | 30.034 | 32 | −62926.53078 | 5.8384 7.0956 | 0.000 | 0.0059 |
| Our DFT code | r2scan+rvv10 | 500 | Cs6Re2S6F2 | 30.034 | 16 | −62926.52749 | 5.8377 7.1773 | 0.006 | 0.0009 |
| Our DFT code | r2scan+rvv10 | 500 | Cs6Re2S6F2 | 30.334 | 16 | −62926.52383 | 5.7437 7.0980 | −0.217 | 0.0010 |
| Our DFT code | r2scan+rvv10 | 500 | Cs6Re2S6F2 | 30.334 | 16 | −62926.52145 | 5.7333 7.0841 | −0.204 | 0.0003 |
| Our DFT code | r2scan+rvv10 | 500 | Cs6Re2S6F2 | 30.334 | 16 | −62926.52169 | 5.7506 7.0904 | −0.227 | 0.0007 |
| Our DFT code | r2scan+rvv10 | 500 | Cs6Re2S6F2 | 30.045 | 16 | −62926.52775 | 5.8325 7.1767 | −0.000 | 0.0003 |
| Our DFT code | r2scan+rvv10 | 500 | Cs6Re2S6F2 | 30.076 | 25 | −62926.48202 | 5.8143 7.1415 | 0.018 | 0.0005 |
| Our DFT code | r2scan+rvv10 | 500 | Cs6Re2S6F2 | 30.099 | 25 | −62926.48200 | 5.8076 7.1369 | 0.003 | 0.0015 |
| Our DFT code | r2scan+rvv10 | 500 | Cs6Re2S6F2 | 30.167 | 25 | −62926.33041 | 5.7801 7.0759 | 0.075 | 0.0007 |
| Our DFT code | r2scan+rvv10 | 500 | Cs6Re2S6F2 | 30.289 | 25 | −62926.33032 | 5.7448 7.0522 | 0.024 | 0.0011 |
| Our DFT code | r2scan+rvv10 | 500 | Cs6Re2S6F2 | 30.334 | 25 | −62926.33009 | 5.7322 7.0423 | −0.003 | 0.0018 |
| Our DFT code | r2scan+rvv10 | 500 | Cs6Re2S6F2 | 30.569 | 25 | −62926.08261 | 5.6621 6.9580 | 0.127 | 0.0004 |
| Our DFT code | r2scan+rvv10 | 500 | Cs6Re2S6F2 | 30.808 | 25 | −62926.08092 | 5.6074 6.9263 | 0.017 | 0.0015 |
| Our DFT code | r2scan+rvv10 | 500 | Cs6Re2S6F2 | 30.874 | 16 | −62926.07652 | 5.6006 6.9304 | −0.013 | 0.0007 |
| Our DFT code | r2scan+rvv10 | 500 | Cs6Re2S6F2 | 30.856 | 16 | −62926.07614 | 5.6062 6.9352 | −0.001 | 0.0004 |
| Our DFT code | r2scan+rvv10 | 500 | Cs6Re2S6F2 | 31.362 | 16 | −62925.81705 | 5.4563 6.8257 | 0.366 | 0.0007 |
| Our DFT code | r2scan+rvv10 | 500 | Cs6Re2S6F2 | 31.892 | 16 | −62925.84462 | 5.2852 6.6596 | 0.145 | 0.0010 |
| Our DFT code | r2scan+rvv10 | 500 | Cs6Re2S6F2 | 32.237 | 16 | −62925.85043 | 5.1764 6.5672 | 0.001 | 0.0003 |
| Our DFT code | r2scan+rvv10 | 500 | Cs6Re2S6F2 | 32.313 | 16 | −62925.85622 | 5.1605 6.5424 | −0.024 | 0.0012 |
| Our DFT code | r2scan+rvv10 | 500 | Cs6Re2S6F2 | 32.259 | 16 | −62925.85425 | 5.1747 6.5588 | −0.001 | 0.0009 |
| Our DFT code | r2scan+rvv10 | 500 | Cs6Re2S6F2 | 30.597 | 25 | −62926.21305 | 5.6618 6.9813 | −0.012 | 0.0022 |
| Our DFT code | r2scan+rvv10 | 500 | Cs6Re2S6F2 | 30.571 | 25 | −62926.21432 | 5.6679 6.9830 | −0.001 | 0.0005 |
| Our DFT code | r2scan+rvv10 | 500 | Cs6Re2S6F2 | 30.558 | 25 | −62926.21557 | 5.6697 6.9820 | −0.000 | 0.0004 |
| Our DFT code | r2scan+rvv10 | 500 | Cs6Re2S6F2 | 31.554 | 16 | −62925.96721 | 5.4073 6.7534 | 0.125 | 0.0014 |
| Our DFT code | r2scan+rvv10 | 500 | Cs6Re2S6F2 | 31.644 | 16 | −62925.95097 | 5.3685 6.7402 | 0.005 | 0.0020 |
| Our DFT code | r2scan+rvv10 | 500 | Cs6Re2S6F2 | 31.717 | 16 | −62925.96602 | 5.3513 6.7106 | 0.016 | 0.0008 |
| Our DFT code | r2scan+rvv10 | 500 | Cs6Re2S6F2 | 31.746 | 16 | −62925.96696 | 5.3431 6.7025 | 0.005 | 0.0007 |
| Our DFT code | r2scan+rvv10 | 500 | Cs6Re2S6F2 | 30.708 | 16 | −62926.14804 | 5.6342 6.9553 | −0.001 | 0.0013 |
| Our DFT code | r2scan+rvv10 | 500 | Cs6Re2S6F2 | 31.300 | 16 | −62926.02177 | 5.4918 6.8264 | 0.143 | 0.0003 |
| Our DFT code | r2scan+rvv10 | 500 | Cs6Re2S6F2 | 31.394 | 16 | −62926.00064 | 5.4513 6.8114 | −0.008 | 0.0007 |
| Our DFT code | r2scan+rvv10 | 500 | Cs6Re2S6F2 | 31.477 | 16 | −62926.02135 | 5.4310 6.7785 | 0.019 | 0.0009 |
| Our DFT code | r2scan+rvv10 | 500 | Cs6Re2S6F2 | 31.508 | 16 | −62926.02215 | 5.4216 6.7694 | 0.007 | 0.0010 |
